# Thermal conductivity of the lattice: Ga2Sb5F21, polymorph S18

The nominal charges in Ga2Sb5F21 are Ga +3, Sb +3 and F -1.

Thermal conductivity of the lattice of polymorph S18, from three-phonon and isotope scattering in the learned potential (phono3py, relaxation times, with the terms between branches)
| T (K) | Mean over directions (W/(m K)) | Share from coherence between branches |
| --- | --- | --- |
| 100 | 0.997 | 29% |
| 200 | 0.872 | 57% |
| 300 | 0.860 | 69% |
| 600 | 0.844 | 83% |
| 900 | 0.836 | 88% |

At 300 K, in W/(m K)
| Mean | Error bar | Along a | Along b | Along c | Mean with 30 nm grains |
| --- | --- | --- | --- | --- | --- |
| 0.86 | ±0.12 | 0.699 | 0.775 | 1.11 | 0.800 |

Sources of the error bar of S18, added in quadrature
| Source | Arithmetic | Change (W/(m K)) |
| --- | --- | --- |
| Mesh, carried on to an endless one | (0.860 − 0.766)/(∛(120/21) − 1) | 0.119 |
| Range of the constants | 0.766 − 0.766 | 0.000 |

Diffusivity κ/C and effusivity √(κC) of S18, from the mean conductivity and the harmonic heat capacity
| T (K) | κ (W/(m K)) | C (MJ/(m³ K)) | Diffusivity (mm²/s) | Effusivity (W √s/(m² K)) |
| --- | --- | --- | --- | --- |
| 100 | 0.997 | 1.23 | 0.809 | 1110 |
| 300 | 0.860 | 2.24 | 0.384 | 1390 |
| 600 | 0.844 | 2.53 | 0.333 | 1460 |

The modes of S18 at 300 K, with medians weighted by the heat carried as particles
| Median frequency (THz) | Speed (km/s) | Lifetime (ps) | Mean free path (nm) |
| --- | --- | --- | --- |
| 0.7 | 1.91 | 2.0 | 4.9 |

Anharmonicity of S18
| T (K) | Width ÷ frequency, capped at 100%, mean by heat capacity | Heat capacity in overdamped modes | Anharmonic share of the rms force |
| --- | --- | --- | --- |
| 100 | 2.4% | 0.0% | 23% |
| 300 | 6.4% | 0.0% | 38% |
| 600 | 12.3% | 0.0% | 48% |

Limits and warnings
The bar is the mean's alone, and covers the mesh and the range of the third-order constants, but those constants weren't tested against DFT for S18. It doesn't cover the harmonic supercell's size, four-phonon scattering, the shift of frequencies with temperature or defects, which may matter more.
In S18 a coarser mesh changes the value at 300 K by −11%, so it isn't converged to better than that.
In S18 a single mode and its images carry 19% of the particle part, which a finer mesh may change.
With the force constants interpolated between the supercell's own wave vectors, S18 has imaginary modes down to 0.55i THz, which are left out of any sum that meets them. At q = (0, 0, 1/2) in the conventional cell's reciprocal axes, interpolation gives 0.55i THz, and a supercell that holds that wave vector gives 0.23 THz. So that mode is an artefact of the interpolation. False softness tends to overstate the atoms' thermal motion, and makes other values that hang on the lowest modes less sure.
In S18 48% of the rms force at 600 K isn't harmonic, so its values at that temperature and above are rough.
For Sb in S18 43% of the rms force isn't harmonic at 300 K, so that element's motion is rough from there.
No separate long-range electric term is added to the phonons, so the splitting of longitudinal from transverse optical modes is missing at Γ and rough near it.
The values are for a perfect crystal, and assume that the phase survives at each temperature.

Wall time and hardware
The test of anharmonicity, the third-order constants and phono3py's three runs, in the learned potential, for S18 (56 atoms in the cell): 3,464 s on one H100 and 20 CPU cores, both shared with up to five other calculations.






Further known sources of error: the Lorentzian lines, which overstate the terms between branches; the mesh of k-points or wave vectors.